# Excerpts of the magnetic runs: VXe2Se3N (part 3 of 4)

These runs are our DFT code's, and start from VASP's structure. Unless another functional is named they are based on r²SCAN, with a Hubbard U where the polymorph has one.

The nominal charges in VXe2Se3N are V +5, Xe +2, Se -2 and N -3.

The order that is called the lowest from here on, polymorph S18
ddduuuud in 100/010/001
By total energy a primitive cell, a run in another supercell lies below it, because the two supercells' parallel starts differ by more than its lead over that run. That can come from their k-meshes, or from a parallel start trapped in a higher state, which would flatter its supercell's orders, so this order may not be the lowest.





Classical Monte Carlo on the fitted couplings, without anisotropy, polymorph S18. Those that aren't determined keep the damped fit's own values. The order parameter m is the root of the spins' share in their strongest wavevector, and the other columns are the largest cell's. χ is from the net moment's mean square with nothing subtracted, so in a cell with a net moment it grows with the cell
T (K)  m, 512 spins  m, 960 spins  m, 3584 spins  C (k_B a spin)  χ (μB/T a spin)  net moment / saturation  wavevector
5      0.593         0.795         0.509          0.91            0.0046           0.006                    0.286 0.375 0.25
10.5   0.579         0.780         0.449          1.03            0.00447          0.008                    0.286 0.375 0.5
13.9   0.464         0.707         0.445          1.26            0.00523          0.011                    0.286 0.375 0.5
18.4   0.345         0.315         0.173          1.76            0.00739          0.014                    0.286 0.25 0
22.8   0.287         0.212         0.126          1.03            0.00638          0.015                    0.286 0.375 0.75
30.3   0.251         0.196         0.110          0.81            0.00579          0.016                    0.286 0.25 0

Peaks in that Monte Carlo, polymorph S18
spins  peak of m's variance (K)  maximum of smoothed C (K)  its height (k_B a spin)
512    15.05                     13.9                       1.47
960    12.91                     17.2                       2.04
3584   15.56                     16                         2.11
peak of m's variance for 8 sets of couplings drawn from the fit's errors, each cooled through half as many temperatures, 512 spins (K): 17.85, 15.27, 14.34, 25.65, 10.08, 17.08, 23.22, 12.95
their standard deviation (K): 5.19
m at the lowest temperature (2 K), from the smallest cell to the largest: 0.623, 0.702, 0.569
the largest cell's strongest wavevector at the 11 temperatures below the peak: 0.286 0.375 0.5 at 5; 0.286 0.375 0.25 at 3; 0.286 0.375 0 at 3
its highest m there: 0.580, too low to establish an order with one wavevector

The lowest order after its own relaxation in r²SCAN+D4, polymorph S18
state         atoms  volume (Å³ an atom)  space group  E (eV)        gap (eV)  moments (μB)
lowest order  56     33.17                P1           -244533.9278  0.086     V -0.69,-1.01,-0.94,+0.93,+1.03,+0.72,+1.08,-1.10 Se |m| 0.01 to 0.20


Our DFT code, the lowest of the runs with spin–orbit coupling, polymorph S18. Fully relativistic potentials give this energy a zero of its own.
Magnetization: |M| = 0.0025 μB,  M = (-0.0013, +0.0020, +0.0008) μB
E sigma→0 (E₀):  -244458.118259 eV



Our DFT code, HSE06+D4, polymorph S18: the lowest order once more, with slower mixing, since none of the final hybrid runs ended in it. It is on the structure that r²SCAN+D4 relaxed, at 500 eV and on a 2×1×1 k-mesh
Crystal: 56 atoms, lattice volume = 1857.505 Å³
Magnetization: 0.0000 μB (328.0000 up, 328.0000 down)
Absolute magnetization: 16.3158 μB (∫|ρ↑−ρ↓|, with the PAW one-centre terms)
E sigma→0 (E₀):  -244134.654420 eV
gap on that mesh (eV): 0.297
element  moment in r²SCAN (μB)  in HSE06 (μB)
V        -0.69                  -1.17
V        -1.01                  -1.31
V        -0.94                  -1.29
V        +0.93                  +1.29
V        +1.03                  +1.32
V        +0.72                  +1.19
V        +1.08                  +1.26
V        -1.10                  -1.27
Se       +0.20                  +0.32
Se       -0.20                  -0.31

Starting structure, polymorph S19, from a relaxation in r²SCAN+rVV10 that was later run again
atoms  volume (Å³ an atom)
56     31.652

The state that goes on, after relaxation of the cell and atoms in r²SCAN+D4, polymorph S19
state    atoms  volume (Å³ an atom)  space group  E (eV)         gap (eV)  moments (μB)
start 1  56     33.284               P1           -244533.84358  0.0       V +0.73,+0.87,+0.81,+0.82,+0.87,+0.73,+0.94,+0.94 Se |m| 0.03 to 0.20

The primitive cell to which the supercells and wavevectors below refer, and its spins, polymorph S19
a =   6.7762   0.0267  -0.0243  (Å; length 6.776)
b =  -3.3355  11.2393   0.0020  (Å; length 11.724)
c =  -0.8569  -0.4805  24.4485  (Å; length 24.468)
element  fractional position   moment (μB)
V        0.0298 0.8207 0.3574  +0.73
V        0.6674 0.6243 0.2304  +0.87
V        0.4977 0.8205 0.3556  +0.81
V        0.8814 0.0635 0.2478  +0.82
V        0.7117 0.2596 0.3735  +0.87
V        0.3493 0.0635 0.2464  +0.73
V        0.2465 0.2589 0.3748  +0.94
V        0.1322 0.6246 0.2291  +0.94


The order that is called the lowest from here on, polymorph S19
uduudddududduuud in 200/010/001
By total energy a primitive cell, a run in another supercell lies below it, because the two supercells' parallel starts differ by more than its lead over that run. That can come from their k-meshes, or from a parallel start trapped in a higher state, which would flatter its supercell's orders, so this order may not be the lowest.





No Monte Carlo for polymorph S19, as the fit doesn't determine the couplings: it misses an order that is left out by over two fifths of the rms energy
range of the orders' energies, a spin, over k_B (K): 715

The lowest order after its own relaxation in r²SCAN+D4, polymorph S19. A supercell has its own k-mesh, so this energy doesn't compare with the primitive cell's
state         atoms  volume (Å³ an atom)  space group  E (eV)       gap (eV)  moments (μB)
lowest order  112    33.282               P1           -489067.792  0.088     V |m| 0.78 to 1.01 Se |m| 0.00 to 0.18



Our DFT code, the lowest of the runs with spin–orbit coupling, polymorph S19. Fully relativistic potentials give this energy a zero of its own.
Magnetization: |M| = 0.0000 μB,  M = (+0.0000, +0.0000, +0.0000) μB
E sigma→0 (E₀):  -488916.217095 eV


The lowest order's own cell after that relaxation, and its moments over 0.3 μB, polymorph S19
a =   2.9278 -11.0806  -0.4618  (Å; length 11.470)
b = -13.5625  -0.5462   0.3723  (Å; length 13.579)
c =   1.4634  -0.3175 -24.2321  (Å; length 24.278)
element  fractional position   moment (μB)
V        0.1864 0.4906 0.6378  +1.34
V        0.3810 0.1643 0.7532  -1.24
V        0.1869 0.2364 0.6374  +1.31
V        0.9475 0.0927 0.7575  +1.31
V        0.7530 0.1647 0.6419  -1.24
V        0.9480 0.3384 0.7571  -1.34
V        0.7546 0.4146 0.6406  -1.83
V        0.3796 0.4145 0.7543  +1.83
V        0.1864 0.9906 0.6378  -1.34
V        0.3810 0.6643 0.7532  +1.24
V        0.1869 0.7364 0.6374  -1.31
V        0.9475 0.5927 0.7575  -1.31
V        0.7530 0.6647 0.6419  +1.24
V        0.9480 0.8384 0.7571  +1.34
V        0.7546 0.9146 0.6406  +1.83
V        0.3796 0.9145 0.7543  -1.83

Starting structure, polymorph S223, from a relaxation in r²SCAN+rVV10 that was later run again
atoms  volume (Å³ an atom)
56     32.034

The state that goes on, after relaxation of the cell and atoms in r²SCAN+D4, polymorph S223
state    atoms  volume (Å³ an atom)  space group  E (eV)         gap (eV)  moments (μB)
start 1  56     33.449               P1           -244533.77813  0.0       V +0.85,+1.01,+0.87,+1.01,+1.01,+0.19,+1.00,+0.97 Se |m| 0.04 to 0.14

The primitive cell to which the supercells and wavevectors below refer, and its spins, polymorph S223
a =   6.7175  -0.0192  -0.0164  (Å; length 6.718)
b =   0.0423  10.6083   0.0049  (Å; length 10.608)
c =   1.6854   4.7591  26.2831  (Å; length 26.764)
element  fractional position   moment (μB)
V        0.2848 0.8035 0.3542  +0.85
V        0.0496 0.6533 0.2378  +1.01
V        0.7590 0.8034 0.3542  +0.86
V        0.0476 0.1102 0.2462  +1.01
V        0.7703 0.2605 0.3627  +1.01
V        0.2690 0.2606 0.3626  +1.00
V        0.5502 0.6529 0.2368  +0.97









The lowest order after its own relaxation in r²SCAN+D4, polymorph S223. A supercell has its own k-mesh, so this energy doesn't compare with the primitive cell's
state         atoms  volume (Å³ an atom)  space group  E (eV)       gap (eV)  moments (μB)
lowest order  112    33.372               P1           -489067.765  0.0       V |m| 0.03 to 1.09 Se |m| 0.01 to 0.13


Our DFT code, the lowest of the runs with spin–orbit coupling, polymorph S223. Fully relativistic potentials give this energy a zero of its own.
Magnetization: |M| = 8.0133 μB,  M = (-0.0500, +0.4856, -7.9984) μB
E sigma→0 (E₀):  -488916.105026 eV

The calculations on polymorph S223 stopped here
The hybrid's relaxation didn't end.

Starting structure, polymorph S243 (state S237), from a relaxation in r²SCAN+rVV10 that didn't meet its tolerances
atoms  volume (Å³ an atom)
28     31.868

Our DFT code, linear response in r²SCAN+U, polymorph S243, in a first state, with U in = V 4.0 eV, cell repeated 2×1×1
Crystal: 56 atoms, lattice volume = 1784.616 Å³
V (atom 4 and its equivalents): n₀ = 3.6837, χ₀ = -0.5730 eV⁻¹, χ = -0.1565 eV⁻¹, U = 4.641 eV
V (atom 5 and its equivalents): n₀ = 3.6520, χ₀ = -0.5747 eV⁻¹, χ = -0.1515 eV⁻¹, U = 4.856 eV
V (atom 6 and its equivalents): n₀ = 3.6535, χ₀ = -0.5765 eV⁻¹, χ = -0.1515 eV⁻¹, U = 4.861 eV
V (atom 7 and its equivalents): n₀ = 3.6840, χ₀ = -0.5719 eV⁻¹, χ = -0.1565 eV⁻¹, U = 4.637 eV

Our DFT code, linear response in r²SCAN+U, polymorph S243, in the lowest state of the search below, with U in = V 4.75 eV, cell repeated 2×1×1
Crystal: 56 atoms, lattice volume = 1784.616 Å³
V (atom 4 and its equivalents): n₀ = 3.6457, χ₀ = -0.5270 eV⁻¹, χ = -0.1565 eV⁻¹, U = 4.491 eV
V (atom 5 and its equivalents): n₀ = 3.6505, χ₀ = -0.5234 eV⁻¹, χ = -0.1514 eV⁻¹, U = 4.693 eV
V (atom 6 and its equivalents): n₀ = 3.6531, χ₀ = -0.5244 eV⁻¹, χ = -0.1510 eV⁻¹, U = 4.713 eV
V (atom 7 and its equivalents): n₀ = 3.6455, χ₀ = -0.5252 eV⁻¹, χ = -0.1565 eV⁻¹, U = 4.483 eV



Occupation-matrix control in r²SCAN+U, polymorph S243, V with 0 electrons: 1 of 1 starts converged (the shell has 1 high-spin filling), and the lowest 1 are listed. Heights are counted from the state that the search began with, which lies below them all
start           above lowest (eV an ion)  gap (eV)  moments (μB)
↑ none, ↓ none  0.0308                    0.00      V |m| 2.10 to 2.14 Se |m| 0.03 to 0.27

Our DFT code, U-ramping in r²SCAN+U, polymorph S243 (some columns)
ramp step   1: up U = 0.0000 eV  F+E_penalty+E_count = -122263.66190681 eV  (n_scf = 78, accepted)
ramp step   2: up U = 0.2500 eV  F+E_penalty+E_count = -122262.70274017 eV  (n_scf = 16, accepted)
ramp step   3: up U = 0.5000 eV  F+E_penalty+E_count = -122261.75550219 eV  (n_scf = 17, accepted)
ramp step   4: up U = 1.0000 eV  F+E_penalty+E_count = -122259.89409008 eV  (n_scf = 21, accepted)
ramp step   5: up U = 1.5000 eV  F+E_penalty+E_count = -122258.07635950 eV  (n_scf = 27, accepted)
ramp step   6: up U = 2.2500 eV  F+E_penalty+E_count = -122255.44400649 eV  (n_scf = 39, rejected: om_jump)
ramp step   7: up U = 1.8750 eV  F+E_penalty+E_count = -122256.74442399 eV  (n_scf = 32, accepted)
ramp step   8: up U = 2.2500 eV  F+E_penalty+E_count = -122255.44400649 eV  (n_scf = 37, accepted)
ramp step   9: up U = 3.0000 eV  F+E_penalty+E_count = — eV  (n_scf = 90, rejected: unconverged)
ramp step  10: up U = 2.6250 eV  F+E_penalty+E_count = -122254.17817227 eV  (n_scf = 64, rejected: om_jump)
ramp step  11: up U = 2.4375 eV  F+E_penalty+E_count = -122254.80895945 eV  (n_scf = 46, rejected: om_jump)
ramp step  12: up U = 2.3438 eV  F+E_penalty+E_count = -122255.12469603 eV  (n_scf = 35, accepted)
ramp step  13: up U = 2.4375 eV  F+E_penalty+E_count = -122254.80895945 eV  (n_scf = 35, accepted)
ramp step  14: up U = 2.6250 eV  F+E_penalty+E_count = -122254.19174078 eV  (n_scf = 38, rejected: om_jump)
(the later steps, up to the full U, are left out; the next table has where the ramp ended)

The routes to the ground state at that U, polymorph S243. Each is named for its start, which the run is free to leave. The fillings tried have the nominal charge's count of electrons, or one within an electron of it. Where none of them beat the state that the search began with, an element's lowest filling is that state's
route                          E (eV)         gap (eV)  moments (μB)
lowest of all                  -122248.31135  0.0       V +2.06,+2.18,+2.18,+2.06 Se |m| 0.06 to 0.37
each element's lowest filling  -122248.22416  0.0       V +2.13,+2.10,+2.10,+2.12 Se |m| 0.11 to 0.28
Our code's search              -122248.31135  0.0       V +2.06,+2.18,+2.18,+2.06 Se |m| 0.06 to 0.37
U-ramping                      -122248.13451  0.0       V +2.10,-2.12,-2.12,+2.10 Se |m| 0.01 to 0.23

Unlike fillings after relaxation of the cell and atoms in r²SCAN+U+D4, polymorph S243. The spin orders are calculated on filling 2
state                      atoms  volume (Å³ an atom)  space group  E (eV)         gap (eV)  moments (μB)
filling 1 (stopped short)  28     31.868               P1           -122251.08819  0.0       V +2.06,+2.19,+2.17,+2.07 Se |m| 0.06 to 0.37
filling 2                  28     35.94                P1           -122254.07832  0.0       V +2.47,+2.49,+2.48,+2.45 Se |m| 0.15 to 0.28

The primitive cell to which the supercells and wavevectors below refer, and its spins, polymorph S243
a =   5.3135  -0.0027  -0.0483  (Å; length 5.314)
b =  -0.0044   7.1217  -0.0119  (Å; length 7.122)
c =   2.4264  -2.1284  26.5743  (Å; length 26.770)
element  fractional position   moment (μB)
V        0.2697 0.5766 0.3743  +2.47
V        0.8107 0.2961 0.2696  +2.49
V        0.2692 0.0772 0.3743  +2.48
V        0.8052 0.7945 0.2696  +2.45


The order that is called the lowest from here on, polymorph S243
uuuddddu in 100/011/002
By total energy a primitive cell, a run in another supercell lies below it, because the two supercells' parallel starts differ by more than its lead over that run. That can come from their k-meshes, or from a parallel start trapped in a higher state, which would flatter its supercell's orders, so this order may not be the lowest.


Our DFT code, HSE06, polymorph S243, the lowest order, run in supercell 100/011/002
Crystal: 56 atoms, lattice volume = 2012.623 Å³
Magnetization: 0.0000 μB (328.0000 up, 328.0000 down)
Absolute magnetization: 25.3486 μB (∫|ρ↑−ρ↓|, with the PAW one-centre terms)
E sigma→0 (E₀):  -244118.957842 eV

Our DFT code, HSE06, polymorph S243, a rival (udduduud in 100/011/002), run in supercell 100/011/002
Crystal: 56 atoms, lattice volume = 2012.623 Å³
Magnetization: 0.0000 μB (328.0000 up, 328.0000 down)
Absolute magnetization: 25.3582 μB (∫|ρ↑−ρ↓|, with the PAW one-centre terms)
E sigma→0 (E₀):  -244118.962182 eV

That rival above the lowest order, polymorph S243. It is the closest among the orders that fit one supercell with the lowest, kept their moments before the hybrid and differ from it in the fitted pairs' alignments. The hybrid's difference is rounded to a hundredth of a meV
functional  meV a primitive cell
r²SCAN+U    6.789
HSE06       -2.170

Classical Monte Carlo on the fitted couplings, without anisotropy, polymorph S243. Those that aren't determined keep the damped fit's own values. The order parameter m is the root of the spins' share in their strongest wavevector, and the other columns are the largest cell's. χ is from the net moment's mean square with nothing subtracted, so in a cell with a net moment it grows with the cell
T (K)  m, 384 spins  m, 960 spins  m, 4032 spins  C (k_B a spin)  χ (μB/T a spin)  net moment / saturation  wavevector
13.4   0.805         0.735         0.609          1.04            0.00376          0.003                    0.111 0.5 0.75
17.7   0.730         0.668         0.578          1.06            0.0046           0.004                    0.111 0.5 0.75
21.9   0.748         0.737         0.532          0.96            0.00423          0.004                    0.111 0.5 0.75
29.1   0.726         0.689         0.519          1.10            0.00399          0.004                    0.111 0.5 0.25
38.6   0.729         0.605         0.534          0.96            0.00458          0.005                    0.111 0.5 0.5
50     0.647         0.518         0.440          1.05            0.00525          0.006                    0.111 0.5 0.75
63.4   0.601         0.507         0.361          1.26            0.0051           0.007                    0.111 0.5 0.5
78.4   0.522         0.463         0.284          1.10            0.00505          0.008                    0.111 0.5 0.5
104    0.477         0.392         0.234          1.31            0.00474          0.009                    0.111 0.5 0.5
